# A search for the first reaction for S1: LuGa2W3

Its self-consistent runs, the preliminary ones and those for corrections included. Energies and band edges depend on the cutoff and k-points, and different programs and functionals share no zero
| Program | Functional | Cutoff (eV) | Cell | Å³/atom | k-points | Energy (eV) | Pressure (GPa) | Largest force (eV/Å) |
| --- | --- | --- | --- | --- | --- | --- | --- | --- |
| VASP | r2scan+rvv10 (spin) | 500 | Lu2Ga4 | 18.688 | 12 | −122.42933 |  | 0.1951 |
| VASP | r2scan+rvv10 | 600 | Lu2Ga4 | 18.732 | 20 | −122.44531 | −0.055 | 0.0190 |
| VASP | r2scan+rvv10 (spin) | 500 | Lu2Ga4 | 18.732 | 51 | −122.48053 |  | 0.0855 |
| VASP | r2scan+rvv10 | 500 | Lu2Ga4 | 18.732 | 51 | −122.48053 |  | 0.0854 |
| VASP | r2scan+rvv10 | 600 | Lu2Ga4 | 18.732 | 89 | −122.47660 | 0.104 | 0.0755 |
| VASP | r2scan+rvv10 | 600 | O1H2 | 650.000 | 1 | −15.06425 | −0.002 | 0.0013 |
| VASP | r2scan+rvv10 | 600 | O1H2 | 650.000 | 1 | −15.06426 | −0.002 | 0.0012 |
| VASP | r2scan+rvv10 (spin) | 500 | H24O12 | 7.553 | 6 | −189.25167 |  | 0.1471 |
| VASP | r2scan+rvv10 | 600 | H24O12 | 7.623 | 6 | −189.36404 | 0.038 | 0.0118 |
| VASP | r2scan+rvv10 | 600 | H24O12 | 7.623 | 16 | −189.36405 | −0.232 | 0.0119 |
| VASP | r2scan+rvv10 (spin) | 500 | H24O12 | 7.799 | 6 | −189.14530 |  | 0.1302 |
| VASP | r2scan+rvv10 | 600 | H24O12 | 7.701 | 6 | −189.29032 | 0.011 | 0.0062 |
| VASP | r2scan+rvv10 | 600 | H24O12 | 7.701 | 18 | −189.29003 | −0.193 | 0.0065 |
| VASP | r2scan+rvv10 (spin) | 500 | H8O4 | 6.227 | 12 | −63.04217 |  | 0.1829 |
| VASP | r2scan+rvv10 | 600 | H8O4 | 6.064 | 12 | −63.09340 | 0.126 | 0.0226 |
| VASP | r2scan+rvv10 | 600 | H8O4 | 6.064 | 40 | −63.09294 | −0.169 | 0.0225 |
| VASP | r2scan+rvv10 (spin) | 500 | Lu1Ga3 | 17.895 | 8 | −72.29747 |  | 0.0000 |
| VASP | r2scan+rvv10 | 600 | Lu1Ga3 | 17.903 | 10 | −72.23494 | 0.005 | 0.0000 |
| VASP | r2scan+rvv10 | 600 | Lu1Ga3 | 17.903 | 70 | −72.35551 | −0.109 | 0.0000 |
| VASP | r2scan+rvv10 (spin) | 500 | W1Ga4 | 19.920 | 8 | −97.43467 |  | 0.0000 |
| VASP | r2scan+rvv10 | 600 | W1Ga4 | 19.773 | 10 | −97.41951 | 0.052 | 0.0000 |
| VASP | r2scan+rvv10 | 600 | W1Ga4 | 19.773 | 29 | −97.40658 | 0.102 | 0.0000 |
| VASP | r2scan+rvv10 (spin) | 500 | Lu6H18 | 8.564 | 7 | −302.17105 |  | 0.1257 |
| VASP | r2scan+rvv10 | 600 | Lu6H18 | 8.528 | 7 | −302.26676 | −0.001 | 0.0093 |
| VASP | r2scan+rvv10 | 600 | Lu6H18 | 8.528 | 24 | −302.25427 | 0.160 | 0.0339 |
| VASP | r2scan+rvv10 | 600 | Lu6H18 | 8.528 | 19 | −302.25400 | 0.136 | 0.0313 |
| VASP | r2scan+rvv10 (spin) | 500 | Lu2H2O2 | 9.849 | 16 | −108.04838 |  | 0.0496 |
| VASP | r2scan+rvv10 | 600 | Lu2H2O2 | 9.908 | 12 | −108.05692 | −0.083 | 0.0114 |
| VASP | r2scan+rvv10 | 600 | Lu2H2O2 | 9.908 | 45 | −108.05752 | −0.084 | 0.0110 |
| VASP | r2scan+rvv10 (spin) | 500 | Lu1N1 | 13.079 | 16 | −50.53973 |  | 0.0000 |
| VASP | r2scan+rvv10 | 600 | Lu1N1 | 13.310 | 16 | −50.54810 | 0.037 | 0.0000 |
| VASP | r2scan+rvv10 | 600 | Lu1N1 | 13.310 | 72 | −50.55777 | −0.234 | 0.0000 |
| VASP | r2scan+rvv10 | 600 | Lu1N1 | 13.310 | 35 | −50.55681 | −0.181 | 0.0000 |
